# A shear to the peak of the stress for S1: LuGa2W3

Its self-consistent runs, the preliminary ones and those for corrections included. Energies and band edges depend on the cutoff and k-points, and different programs and functionals share no zero
| Program | Functional | Cutoff (eV) | Cell | Å³/atom | k-points | Energy (eV) | Pressure (GPa) | Largest force (eV/Å) |
| --- | --- | --- | --- | --- | --- | --- | --- | --- |
| Our DFT code | r2scan+rvv10 | 500 | Lu4W12Ga8 | 17.083 | 33 | −214016.55146 | 0.005 | 0.0023 |
| Our DFT code | r2scan+rvv10 | 500 | Lu4W12Ga8 | 17.083 | 72 | −214016.53933 | −0.001 | 0.0530 |
| Our DFT code | r2scan+rvv10 | 500 | Lu4W12Ga8 | 17.083 | 91 | −214016.51193 | 0.019 | 0.0005 |
| Our DFT code | r2scan+rvv10 | 500 | Lu4W12Ga8 | 17.254 | 91 | −214016.47476 | −1.647 | 0.0016 |
| Our DFT code | r2scan+rvv10 | 500 | Lu4W12Ga8 | 17.254 | 91 | −214016.47568 | −1.543 | 0.0010 |
| Our DFT code | r2scan+rvv10 | 500 | Lu4W12Ga8 | 17.254 | 91 | −214016.47425 | −1.712 | 0.0004 |
| Our DFT code | r2scan+rvv10 | 500 | Lu4W12Ga8 | 17.083 | 91 | −214016.49802 | 0.030 | 0.0013 |
| Our DFT code | r2scan+rvv10 | 500 | Lu4W12Ga8 | 17.083 | 91 | −214016.50018 | 0.028 | 0.0022 |
| Our DFT code | r2scan+rvv10 | 500 | Lu4W12Ga8 | 17.085 | 91 | −214016.51195 | −0.002 | 0.0005 |
| Our DFT code | r2scan+rvv10 | 500 | Lu4W12Ga8 | 17.090 | 91 | −214016.13251 | 0.285 | 0.0011 |
| Our DFT code | r2scan+rvv10 | 500 | Lu4W12Ga8 | 17.115 | 91 | −214016.13487 | 0.005 | 0.0016 |
| Our DFT code | r2scan+rvv10 | 500 | Lu4W12Ga8 | 17.154 | 91 | −214014.97606 | 0.507 | 0.0086 |
| Our DFT code | r2scan+rvv10 | 500 | Lu4W12Ga8 | 17.197 | 91 | −214014.98316 | 0.014 | 0.0023 |
| Our DFT code | r2scan+rvv10 | 500 | Lu4W12Ga8 | 17.279 | 91 | −214013.21640 | 0.582 | 0.0020 |
| Our DFT code | r2scan+rvv10 | 500 | Lu4W12Ga8 | 17.331 | 91 | −214013.22418 | 0.046 | 0.0023 |
| Our DFT code | r2scan+rvv10 | 500 | Lu4W12Ga8 | 17.462 | 91 | −214011.05305 | 0.471 | 0.0061 |
| Our DFT code | r2scan+rvv10 | 500 | Lu4W12Ga8 | 17.508 | 91 | −214011.06244 | 0.031 | 0.0072 |
| Our DFT code | r2scan+rvv10 | 500 | Lu4W12Ga8 | 17.680 | 91 | −214008.64581 | 0.184 | 0.0077 |
| Our DFT code | r2scan+rvv10 | 500 | Lu4W12Ga8 | 17.702 | 91 | −214008.63731 | −0.015 | 0.0017 |
| Our DFT code | r2scan+rvv10 | 500 | Lu4W12Ga8 | 17.892 | 91 | −214006.12423 | −0.015 | 0.0084 |
| Our DFT code | r2scan+rvv10 | 500 | Lu4W12Ga8 | 17.891 | 91 | −214006.06671 | −0.109 | 0.0041 |
| Our DFT code | r2scan+rvv10 | 500 | Lu4W12Ga8 | 17.871 | 91 | −214006.01321 | 0.008 | 0.0075 |
| Our DFT code | r2scan+rvv10 | 500 | Lu4W12Ga8 | 17.859 | 91 | −214005.98088 | 0.170 | 0.0097 |
| Our DFT code | r2scan+rvv10 | 500 | Lu4W12Ga8 | 17.831 | 91 | −214005.88669 | 0.565 | 0.0076 |
| Our DFT code | r2scan+rvv10 | 500 | Lu4W12Ga8 | 17.805 | 91 | −214008.74590 | −1.324 | 0.0099 |
| Our DFT code | r2scan+rvv10 | 500 | Lu4W12Ga8 | 17.704 | 91 | −214009.37883 | −1.528 | 0.0088 |
| Our DFT code | r2scan+rvv10 | 500 | Lu4W12Ga8 | 17.535 | 91 | −214010.30206 | −1.714 | 0.0044 |
| Our DFT code | r2scan+rvv10 | 500 | Lu4W12Ga8 | 17.269 | 91 | −214010.97355 | −0.571 | 0.0069 |
| Our DFT code | r2scan+rvv10 | 500 | Lu4W12Ga8 | 17.205 | 91 | −214011.14902 | −0.499 | 0.0060 |
| Our DFT code | r2scan+rvv10 | 500 | Lu4W12Ga8 | 17.137 | 91 | −214011.15631 | 0.047 | 0.0065 |
| Our DFT code | r2scan+rvv10 | 500 | Lu4W12Ga8 | 17.141 | 91 | −214011.15711 | −0.042 | 0.0031 |
| Our DFT code | r2scan+rvv10 | 500 | Lu4W12Ga8 | 17.139 | 91 | −214011.15673 | −0.019 | 0.0088 |
| Our DFT code | r2scan+rvv10 | 500 | Lu4W12Ga8 | 17.605 | 91 | −214009.87326 | −0.007 | 0.0028 |
| Our DFT code | r2scan+rvv10 | 500 | Lu4W12Ga8 | 17.797 | 91 | −214007.37901 | −0.026 | 0.0064 |
| Our DFT code | r2scan+rvv10 | 500 | Lu4W12Ga8 | 17.795 | 91 | −214007.35185 | −0.040 | 0.0038 |
| Our DFT code | r2scan+rvv10 | 500 | Lu4W12Ga8 | 17.841 | 91 | −214006.70777 | −0.052 | 0.0039 |
| Our DFT code | r2scan+rvv10 | 500 | Lu4W12Ga8 | 17.833 | 91 | −214006.68384 | −0.009 | 0.0034 |
